# A search for the first reaction for F1-1: KGdAl8O14

Its self-consistent runs, the preliminary ones and those for corrections included. Energies and band edges depend on the cutoff and k-points, and different programs and functionals share no zero
| Program | Functional | Cutoff (eV) | Cell | Å³/atom | k-points | Energy (eV) | Pressure (GPa) | Largest force (eV/Å) |
| --- | --- | --- | --- | --- | --- | --- | --- | --- |
| VASP | r2scan+rvv10 (spin) | 500 | Al4O6 | 8.514 | 13 | −95.09788 |  | 0.0294 |
| VASP | r2scan+rvv10 | 600 | Al4O6 | 8.441 | 10 | −95.10422 | 0.030 | 0.0027 |
| VASP | r2scan+rvv10 | 600 | Al4O6 | 8.441 | 32 | −95.10554 | 0.064 | 0.0028 |
| VASP | r2scan+rvv10 (spin) | 500 | Gd4Al4O12 | 10.325 | 10 | −330.23234 |  | 0.0381 |
| VASP | r2scan+rvv10 (spin) | 600 | Gd4Al4O12 | 10.267 | 8 | −330.27771 | 0.022 | 0.0041 |
| VASP | r2scan+rvv10 (spin) | 500 | Gd4Al4O12 | 10.267 | 10 | −330.24620 |  | 0.0051 |
| VASP | r2scan+rvv10 (spin) | 500 | Gd4Al4O12 | 10.267 | 10 | −330.23663 |  | 0.0046 |
| VASP | r2scan+rvv10 (spin) | 500 | Gd4Al4O12 | 10.267 | 10 | −330.24016 |  | 0.0046 |
| VASP | r2scan+rvv10 (spin) | 600 | Gd4Al4O12 | 10.267 | 26 | −330.28981 | −0.015 | 0.0049 |
| VASP | r2scan+rvv10 (spin) | 500 | K16Al16O32 | 14.321 | 4 | −604.81693 |  | 0.1007 |
| VASP | r2scan+rvv10 | 600 | K16Al16O32 | 14.055 | 3 | −604.88695 | −0.032 | 0.0154 |
| VASP | r2scan+rvv10 | 600 | K16Al16O32 | 14.055 | 12 | −604.89090 | −0.039 | 0.0165 |
| VASP | r2scan+rvv10 (spin) | 500 | K2Al22O34 | 10.652 | 4 | −550.91086 |  | 0.0775 |
| VASP | r2scan+rvv10 | 600 | K2Al22O34 | 10.560 | 3 | −550.91784 | 0.015 | 0.0062 |
| VASP | r2scan+rvv10 | 600 | K2Al22O34 | 10.560 | 12 | −550.92272 | 0.005 | 0.0052 |
| VASP | r2scan+rvv10 (spin) | 500 | K8Si46 | 20.631 | 2 | −467.05353 |  | 0.1249 |
| VASP | r2scan+rvv10 | 600 | K8Si46 | 20.028 | 4 | −467.95145 | 0.000 | 0.0026 |
| VASP | r2scan+rvv10 | 600 | K8Si46 | 20.028 | 8 | −467.85092 | 0.059 | 0.0195 |
| VASP | r2scan+rvv10 (spin) | 500 | K2Al2Si2O8 | 14.374 | 8 | −135.93852 |  | 0.0558 |
| VASP | r2scan+rvv10 | 600 | K2Al2Si2O8 | 14.163 | 6 | −135.97343 | 0.028 | 0.0054 |
| VASP | r2scan+rvv10 | 600 | K2Al2Si2O8 | 14.163 | 24 | −135.97369 | 0.012 | 0.0057 |
| VASP | r2scan+rvv10 (spin) | 500 | K6Si34 | 20.866 | 3 | −346.09867 |  | 0.1456 |
| VASP | r2scan+rvv10 | 600 | K6Si34 | 20.417 | 3 | −346.21631 | −0.001 | 0.0061 |
| VASP | r2scan+rvv10 | 600 | K6Si34 | 20.417 | 8 | −346.20254 | −0.398 | 0.0790 |
| VASP | r2scan+rvv10 (spin) | 500 | K2Al2Si2O8 | 14.385 | 8 | −135.95861 |  | 0.0897 |
| VASP | r2scan+rvv10 | 600 | K2Al2Si2O8 | 14.173 | 6 | −135.96465 | 0.016 | 0.0061 |
| VASP | r2scan+rvv10 | 600 | K2Al2Si2O8 | 14.173 | 24 | −135.96489 | −0.001 | 0.0061 |
